# A comparison of methods: NiH2BrN (part 1 of 2)

The nominal charges in NiH2BrN are Ni +2, H +1, Br -1 and N -3.

VASP's OUTCAR for polymorph S4, relaxed in r2SCAN+D3(BJ)
  FREE ENERGIE OF THE ION-ELECTRON SYSTEM (eV)
  ---------------------------------------------------
  free  energy   TOTEN  =      -177.80640651 eV
  energy  without entropy=     -177.80640651  energy(sigma->0) =     -177.80640651
 Edisp (eV)   -1.46193
  in kB     -10.58009   -10.56080   -10.58085     0.03405     0.03959    -0.01414
  external pressure =      -10.57 kB  Pullay stress =        0.00 kB
 VOLUME and BASIS-vectors are now :
 -----------------------------------------------------------------------------
  energy-cutoff  :      600.00
  volume of cell :      252.76
      direct lattice vectors                 reciprocal lattice vectors
     3.743835132 -0.001376141 -0.000382374     0.267083002 -0.052518588 -0.033997685
     1.453802000  7.397760761 -0.006887193     0.000049820  0.135167488  0.001330802
     1.143856889 -0.090267291  9.125487306     0.000011229  0.000099813  0.109582769
  length of vectors
     3.743835404  7.539260705  9.197340667     0.274312550  0.135174048  0.109582815

VASP's OUTCAR for polymorph S4, relaxed in r2SCAN+D4
  FREE ENERGIE OF THE ION-ELECTRON SYSTEM (eV)
  ---------------------------------------------------
  free  energy   TOTEN  =      -177.61360581 eV
  energy  without entropy=     -177.61360581  energy(sigma->0) =     -177.61360581
  Edisp (eV):   -1.25858
  in kB     -10.25091   -10.12865   -10.05452     0.07371     0.05858     0.06171
  external pressure =      -10.14 kB  Pullay stress =        0.00 kB
 VOLUME and BASIS-vectors are now :
 -----------------------------------------------------------------------------
  energy-cutoff  :      600.00
  volume of cell :      254.81
      direct lattice vectors                 reciprocal lattice vectors
     3.752906585 -0.001811528  0.000492476     0.266439315 -0.052321318 -0.033788712
     1.456469506  7.409019935  0.012165333     0.000065014  0.134956220  0.000985394
     1.148774733 -0.067458315  9.163067847    -0.000014406 -0.000176362  0.109134263
  length of vectors
     3.752907054  7.550829611  9.235044471     0.273622195  0.134959833  0.109134406

VASP's OUTCAR for polymorph S4, relaxed in r2SCAN+rVV10
  FREE ENERGIE OF THE ION-ELECTRON SYSTEM (eV)
  ---------------------------------------------------
  free  energy   TOTEN  =      -172.49325688 eV
  energy  without entropy=     -172.49325688  energy(sigma->0) =     -172.49325688
  in kB     -11.13312   -11.00189   -11.12609    -0.04394    -0.01206    -0.01197
  external pressure =      -11.09 kB  Pullay stress =        0.00 kB
 VOLUME and BASIS-vectors are now :
 -----------------------------------------------------------------------------
  energy-cutoff  :      600.00
  volume of cell :      253.28
      direct lattice vectors                 reciprocal lattice vectors
     3.742845412 -0.010834045 -0.052634296     0.266491909 -0.053280948 -0.037708008
     1.477597380  7.404293318 -0.019625002     0.000407896  0.134978618  0.001222152
     1.272639288 -0.086386996  9.116123409     0.001539538 -0.000017052  0.109480665
  length of vectors
     3.743231161  7.550313814  9.204932345     0.274369624  0.134984767  0.109491490

VASP's OUTCAR for polymorph S8, relaxed in r2SCAN+D3(BJ)
  FREE ENERGIE OF THE ION-ELECTRON SYSTEM (eV)
  ---------------------------------------------------
  free  energy   TOTEN  =      -355.57332250 eV
  energy  without entropy=     -355.57332250  energy(sigma->0) =     -355.57332250
 Edisp (eV)   -2.89848
  in kB     -11.03890   -10.73789   -10.77820    -0.03035    -0.10526     0.03130
  external pressure =      -10.85 kB  Pullay stress =        0.00 kB
 VOLUME and BASIS-vectors are now :
 -----------------------------------------------------------------------------
  energy-cutoff  :      600.00
  volume of cell :      509.20
      direct lattice vectors                 reciprocal lattice vectors
     3.749400437  0.001056038 -0.001640037     0.266696650 -0.005939062 -0.032764876
     0.263272767 11.825566128 -0.000573885    -0.000041190  0.084561537 -0.039717409
     1.530916899  5.394355107 11.483425263     0.000038087  0.000003378  0.087075367
  length of vectors
     3.749400944 11.828496402 12.779351679     0.268767395  0.093424450  0.087075376

VASP's OUTCAR for polymorph S8, relaxed in r2SCAN+D4
  FREE ENERGIE OF THE ION-ELECTRON SYSTEM (eV)
  ---------------------------------------------------
  free  energy   TOTEN  =      -355.19323530 eV
  energy  without entropy=     -355.19323530  energy(sigma->0) =     -355.19323530
  Edisp (eV):   -2.49631
  in kB     -11.45999   -11.18762   -10.80875    -0.01140    -0.07426     0.02847
  external pressure =      -11.15 kB  Pullay stress =        0.00 kB
 VOLUME and BASIS-vectors are now :
 -----------------------------------------------------------------------------
  energy-cutoff  :      600.00
  volume of cell :      513.36
      direct lattice vectors                 reciprocal lattice vectors
     3.760827392  0.000844131 -0.000210164     0.265898434 -0.005912735 -0.032717821
     0.263396957 11.832638965  0.002248899    -0.000021181  0.084519991 -0.039558379
     1.539677730  5.400153492 11.537083303     0.000004848 -0.000016583  0.086684135
  length of vectors
     3.760827493 11.835570451 12.831077756     0.267969016  0.093319316  0.086684137

VASP's OUTCAR for polymorph S8, relaxed in r2SCAN+rVV10
  FREE ENERGIE OF THE ION-ELECTRON SYSTEM (eV)
  ---------------------------------------------------
  free  energy   TOTEN  =      -344.94743589 eV
  energy  without entropy=     -344.94743589  energy(sigma->0) =     -344.94743589
  in kB     -12.16053   -12.07968   -11.79051     0.00996    -0.16386    -0.19435
  external pressure =      -12.01 kB  Pullay stress =        0.00 kB
 VOLUME and BASIS-vectors are now :
 -----------------------------------------------------------------------------
  energy-cutoff  :      600.00
  volume of cell :      511.51
      direct lattice vectors                 reciprocal lattice vectors
     3.752958962 -0.000874715 -0.009832913     0.266367336 -0.005971429 -0.033468660
     0.262901610 11.831106272 -0.018531080    -0.000084395  0.084462604 -0.039724768
     1.567312935  5.413974000 11.507834729     0.000227463  0.000130908  0.086804754
  length of vectors
     3.752971945 11.834041418 12.813970675     0.268528150  0.093338073  0.086805151

VASP's OUTCAR for polymorph S10, relaxed in r2SCAN+D3(BJ)
  FREE ENERGIE OF THE ION-ELECTRON SYSTEM (eV)
  ---------------------------------------------------
  free  energy   TOTEN  =      -177.78732123 eV
  energy  without entropy=     -177.78732123  energy(sigma->0) =     -177.78732123
 Edisp (eV)   -1.44825
  in kB     -11.15413   -10.93491   -10.88440    -0.08878     0.12737    -0.03693
  external pressure =      -10.99 kB  Pullay stress =        0.00 kB
 VOLUME and BASIS-vectors are now :
 -----------------------------------------------------------------------------
  energy-cutoff  :      600.00
  volume of cell :      254.69
      direct lattice vectors                 reciprocal lattice vectors
     3.765293766 -0.008767475  0.000979031     0.265612513  0.013427049  0.008766170
    -0.312764354  6.180374369  0.010259793     0.000369746  0.161776828  0.026733613
    -0.269770710 -1.807676594 10.942775829    -0.000024111 -0.000152881  0.091358642
  length of vectors
     3.765304101  6.188291699 11.094359547     0.266096107  0.163971232  0.091358773

VASP's OUTCAR for polymorph S10, relaxed in r2SCAN+D4
  FREE ENERGIE OF THE ION-ELECTRON SYSTEM (eV)
  ---------------------------------------------------
  free  energy   TOTEN  =      -177.59709985 eV
  energy  without entropy=     -177.59709985  energy(sigma->0) =     -177.59709985
  Edisp (eV):   -1.25014
  in kB      -9.85281    -9.64088   -10.00443    -0.09853    -0.05010    -0.01439
  external pressure =       -9.83 kB  Pullay stress =        0.00 kB
 VOLUME and BASIS-vectors are now :
 -----------------------------------------------------------------------------
  energy-cutoff  :      600.00
  volume of cell :      256.17
      direct lattice vectors                 reciprocal lattice vectors
     3.771841056  0.000745455 -0.000895313     0.265122117  0.012728006  0.008905869
    -0.297665237  6.198207027  0.003011919    -0.000025498  0.161322683  0.026900204
    -0.280332287 -1.827002365 10.956414146     0.000021672 -0.000043308  0.091264070
  length of vectors
     3.771841236  6.205351241 11.111234619     0.265576832  0.163550083  0.091264083

VASP's OUTCAR for polymorph S10, relaxed in r2SCAN+rVV10
  FREE ENERGIE OF THE ION-ELECTRON SYSTEM (eV)
  ---------------------------------------------------
  free  energy   TOTEN  =      -172.47625922 eV
  energy  without entropy=     -172.47625922  energy(sigma->0) =     -172.47625922
  in kB     -11.09745   -10.97253   -11.39086    -0.12852    -0.05732     0.22542
  external pressure =      -11.15 kB  Pullay stress =        0.00 kB
 VOLUME and BASIS-vectors are now :
 -----------------------------------------------------------------------------
  energy-cutoff  :      600.00
  volume of cell :      254.73
      direct lattice vectors                 reciprocal lattice vectors
     3.761654778 -0.013550636 -0.009302151     0.265903462  0.011879426  0.008176164
    -0.275844600  6.176822569 -0.003555382     0.000649743  0.161940004  0.026845282
    -0.256042562 -1.816994435 10.966934371     0.000225750  0.000062576  0.091198823
  length of vectors
     3.761690686  6.182979859 11.119382900     0.266294239  0.164151321  0.091199123

VASP's OUTCAR for polymorph S3, relaxed in r2SCAN+D3(BJ)
  FREE ENERGIE OF THE ION-ELECTRON SYSTEM (eV)
  ---------------------------------------------------
  free  energy   TOTEN  =      -355.64312675 eV
  energy  without entropy=     -355.64312675  energy(sigma->0) =     -355.64312675
 Edisp (eV)   -2.91851
  in kB     -11.69132   -11.18758   -11.14937     0.07352    -0.01791     0.06083
  external pressure =      -11.34 kB  Pullay stress =        0.00 kB
 VOLUME and BASIS-vectors are now :
 -----------------------------------------------------------------------------
  energy-cutoff  :      600.00
  volume of cell :      505.89
      direct lattice vectors                 reciprocal lattice vectors
     3.750850754 -0.000689046 -0.004284475     0.266613900  0.001415632  0.006528603
    -0.062362466 11.766758743 -0.004702987     0.000039955  0.084993900  0.021309704
    -0.265455100 -2.874086272 11.463810598     0.000099660  0.000035398  0.087242212
  length of vectors
     3.750853264 11.766924938 11.821581609     0.266697578  0.087624586  0.087242276

VASP's OUTCAR for polymorph S3, relaxed in r2SCAN+D4
  FREE ENERGIE OF THE ION-ELECTRON SYSTEM (eV)
  ---------------------------------------------------
  free  energy   TOTEN  =      -355.25677278 eV
  energy  without entropy=     -355.25677278  energy(sigma->0) =     -355.25677278
  Edisp (eV):   -2.51957
  in kB     -10.90649   -10.37636   -10.33792     0.02154    -0.05505     0.05010
  external pressure =      -10.54 kB  Pullay stress =        0.00 kB
 VOLUME and BASIS-vectors are now :
 -----------------------------------------------------------------------------
  energy-cutoff  :      600.00
  volume of cell :      508.22
      direct lattice vectors                 reciprocal lattice vectors
     3.754872239 -0.000690858 -0.004601276     0.266328911  0.001421943  0.006530806
    -0.062432701 11.769508892 -0.016527497     0.000041770  0.084995480  0.021325150
    -0.266695721 -2.886290472 11.504387200     0.000106580  0.000122675  0.086956609
  length of vectors
     3.754875121 11.769686086 11.863925327     0.266412766  0.087629877  0.086956761

VASP's OUTCAR for polymorph S3, relaxed in r2SCAN+rVV10
  FREE ENERGIE OF THE ION-ELECTRON SYSTEM (eV)
  ---------------------------------------------------
  free  energy   TOTEN  =      -345.02348154 eV
  energy  without entropy=     -345.02348154  energy(sigma->0) =     -345.02348154
  in kB     -11.09657   -11.11786   -11.15424     0.08888     0.14419    -0.09124
  external pressure =      -11.12 kB  Pullay stress =        0.00 kB
 VOLUME and BASIS-vectors are now :
 -----------------------------------------------------------------------------
  energy-cutoff  :      600.00
  volume of cell :      505.26
      direct lattice vectors                 reciprocal lattice vectors
     3.743192514  0.002781122 -0.009164484     0.267164124  0.001539718  0.005568319
    -0.068710216 11.766146377  0.043165548    -0.000010282  0.084910409  0.021567929
    -0.222114272 -2.911453955 11.461947004     0.000213652 -0.000318540  0.087168440
  length of vectors
     3.743204766 11.766426174 11.828022996     0.267226582  0.087606811  0.087169284

VASP's OUTCAR for polymorph S5, relaxed in r2SCAN+D3(BJ)
  FREE ENERGIE OF THE ION-ELECTRON SYSTEM (eV)
  ---------------------------------------------------
  free  energy   TOTEN  =      -355.63677223 eV
  energy  without entropy=     -355.63677223  energy(sigma->0) =     -355.63677223
 Edisp (eV)   -2.92574
  in kB     -11.18593   -10.94620   -10.85200     0.02279    -0.10571    -0.01757
  external pressure =      -10.99 kB  Pullay stress =        0.00 kB
 VOLUME and BASIS-vectors are now :
 -----------------------------------------------------------------------------
  energy-cutoff  :      600.00
  volume of cell :      504.60
      direct lattice vectors                 reciprocal lattice vectors
     3.752830663 -0.000522826  0.001272030     0.266477735 -0.001579733 -0.036667462
     0.069760382 11.770833700 -0.000141516     0.000025146  0.084955128 -0.039269245
     1.603174292  5.279852744 11.423465769    -0.000029673  0.000001228  0.087542704
  length of vectors
     3.752830915 11.771040418 12.686314791     0.268993275  0.093591923  0.087542709

VASP's OUTCAR for polymorph S5, relaxed in r2SCAN+D4
  FREE ENERGIE OF THE ION-ELECTRON SYSTEM (eV)
  ---------------------------------------------------
  free  energy   TOTEN  =      -355.24993764 eV
  energy  without entropy=     -355.24993764  energy(sigma->0) =     -355.24993764
  Edisp (eV):   -2.51814
  in kB     -10.97556   -10.72757   -10.64668     0.00719    -0.09531    -0.00153
  external pressure =      -10.78 kB  Pullay stress =        0.00 kB
 VOLUME and BASIS-vectors are now :
 -----------------------------------------------------------------------------
  energy-cutoff  :      600.00
  volume of cell :      508.30
      direct lattice vectors                 reciprocal lattice vectors
     3.759782932 -0.000472836  0.000851495     0.265980856 -0.001593619 -0.036450922
     0.070049550 11.774882312 -0.003644356     0.000019521  0.084914339 -0.039043715
     1.604926300  5.278293862 11.480315351    -0.000019722  0.000027074  0.087095931
  length of vectors
     3.759783059 11.775091239 12.737103874     0.268471647  0.093460457  0.087095937

VASP's OUTCAR for polymorph S5, relaxed in r2SCAN+rVV10
  FREE ENERGIE OF THE ION-ELECTRON SYSTEM (eV)
  ---------------------------------------------------
  free  energy   TOTEN  =      -345.01989642 eV
  energy  without entropy=     -345.01989642  energy(sigma->0) =     -345.01989642
  in kB     -11.40588   -10.85929   -10.88398    -0.09606    -0.18388    -0.02726
  external pressure =      -11.05 kB  Pullay stress =        0.00 kB
 VOLUME and BASIS-vectors are now :
 -----------------------------------------------------------------------------
  energy-cutoff  :      600.00
  volume of cell :      504.46
      direct lattice vectors                 reciprocal lattice vectors
     3.749286105 -0.000281726 -0.009189365     0.266626157 -0.001670986 -0.037193403
     0.072191557 11.767177766 -0.011147844    -0.000089968  0.084945454 -0.039311331
     1.626928857  5.289134575 11.425244475     0.000214361  0.000081539  0.087457208
  length of vectors
     3.749297377 11.767404492 12.694804189     0.269213018  0.093600849  0.087457508

VASP's OUTCAR for polymorph S1, relaxed in r2SCAN+D3(BJ)
  FREE ENERGIE OF THE ION-ELECTRON SYSTEM (eV)
  ---------------------------------------------------
  free  energy   TOTEN  =      -177.86308557 eV
  energy  without entropy=     -177.86308557  energy(sigma->0) =     -177.86308557
 Edisp (eV)   -1.46916
  in kB      -9.32863    -9.55887    -9.36834     0.00000    -0.00000    -0.05178
  external pressure =       -9.42 kB  Pullay stress =        0.00 kB
 VOLUME and BASIS-vectors are now :
 -----------------------------------------------------------------------------
  energy-cutoff  :      600.00
  volume of cell :      251.09
      direct lattice vectors                 reciprocal lattice vectors
     0.000000000 -3.757811175 -0.000000000    -0.070640963 -0.266112360 -0.051504642
    -7.085822177  1.878905588  0.010665039    -0.141122313 -0.000000000  0.003036468
    -0.202892351  1.878905588 -9.429586753    -0.000159612  0.000000000 -0.106045752
  length of vectors
     3.757811175  7.330707733  9.617097164     0.280104734  0.141154977  0.106045872

VASP's OUTCAR for polymorph S1, relaxed in r2SCAN+D4
  FREE ENERGIE OF THE ION-ELECTRON SYSTEM (eV)
  ---------------------------------------------------
  free  energy   TOTEN  =      -177.66794399 eV
  energy  without entropy=     -177.66794399  energy(sigma->0) =     -177.66794399
  Edisp (eV):   -1.26416
  in kB      -9.19775    -9.34205    -9.08462     0.00000    -0.00000     0.05521
  external pressure =       -9.21 kB  Pullay stress =        0.00 kB
 VOLUME and BASIS-vectors are now :
 -----------------------------------------------------------------------------
  energy-cutoff  :      600.00
  volume of cell :      252.86
      direct lattice vectors                 reciprocal lattice vectors
     0.000000000 -3.764102442 -0.000000000    -0.070379083 -0.265667584 -0.051146701
    -7.098993752  1.882051221 -0.007416560    -0.140868570 -0.000000000  0.003384082
    -0.227329206  1.882051221 -9.462991102     0.000110405  0.000000000 -0.105677485
  length of vectors
     3.764102442  7.344241560  9.651010101     0.279550470  0.140909212  0.105677542

VASP's OUTCAR for polymorph S1, relaxed in r2SCAN+rVV10
  FREE ENERGIE OF THE ION-ELECTRON SYSTEM (eV)
  ---------------------------------------------------
  free  energy   TOTEN  =      -172.55625903 eV
  energy  without entropy=     -172.55625903  energy(sigma->0) =     -172.55625903
  in kB     -10.96781   -11.18238   -11.00730    -0.00000     0.00000    -0.03964
  external pressure =      -11.05 kB  Pullay stress =        0.00 kB
 VOLUME and BASIS-vectors are now :
 -----------------------------------------------------------------------------
  energy-cutoff  :      600.00
  volume of cell :      251.90
      direct lattice vectors                 reciprocal lattice vectors
    -0.000000000 -3.757876800  0.000000000    -0.070419030 -0.266107713 -0.051333127
    -7.101502420  1.878938400  0.001576196    -0.140814545  0.000000000  0.003276725
    -0.219643315  1.878938400 -9.438991107    -0.000023514 -0.000000000 -0.105942979
  length of vectors
     3.757876800  7.345866091  9.626692361     0.280012936  0.140852665  0.105942981

VASP's OUTCAR for polymorph S6, relaxed in r2SCAN+D3(BJ)
  FREE ENERGIE OF THE ION-ELECTRON SYSTEM (eV)
  ---------------------------------------------------
  free  energy   TOTEN  =      -533.48515922 eV
  energy  without entropy=     -533.48515922  energy(sigma->0) =     -533.48515922
 Edisp (eV)   -4.38578
  in kB     -12.34021   -11.88262   -12.22573     0.02456    -0.08135     0.00622
  external pressure =      -12.15 kB  Pullay stress =        0.00 kB
 VOLUME and BASIS-vectors are now :
 -----------------------------------------------------------------------------
  energy-cutoff  :      600.00
  volume of cell :      757.26
      direct lattice vectors                 reciprocal lattice vectors
     3.767700557  0.000013642  0.000899617     0.265420489 -0.001927695 -0.027676361
     0.084729289 11.724830717 -0.004083357     0.000003164  0.085283989 -0.014544953
     1.808626768  2.923350298 17.141389385    -0.000013929  0.000020417  0.058336316
  length of vectors
     3.767700665 11.725137571 17.482686801     0.266866508  0.086515401  0.058336321

VASP's OUTCAR for polymorph S6, relaxed in r2SCAN+D4
  FREE ENERGIE OF THE ION-ELECTRON SYSTEM (eV)
  ---------------------------------------------------
  free  energy   TOTEN  =      -532.90159955 eV
  energy  without entropy=     -532.90159955  energy(sigma->0) =     -532.90159955
  Edisp (eV):   -3.78445
  in kB     -11.33437   -11.15611   -11.13673     0.00055    -0.06257     0.02602
  external pressure =      -11.21 kB  Pullay stress =        0.00 kB
 VOLUME and BASIS-vectors are now :
 -----------------------------------------------------------------------------
  energy-cutoff  :      600.00
  volume of cell :      760.71
      direct lattice vectors                 reciprocal lattice vectors
     3.771497456  0.000070648 -0.000981747     0.265139562 -0.001944198 -0.027455348
     0.084992273 11.728237209 -0.009732165    -0.000005360  0.085252348 -0.014457185
     1.801914795  2.916028203 17.194812465     0.000015135  0.000048141  0.058147325
  length of vectors
     3.771497584 11.728549204 17.533159815     0.266564370  0.086469492  0.058147347

VASP's OUTCAR for polymorph S6, relaxed in r2SCAN+rVV10
  FREE ENERGIE OF THE ION-ELECTRON SYSTEM (eV)
  ---------------------------------------------------
  free  energy   TOTEN  =      -517.56346025 eV
  energy  without entropy=     -517.56346025  energy(sigma->0) =     -517.56346025
  in kB     -11.32615   -11.16673   -11.14330    -0.00196    -0.17273     0.00917
  external pressure =      -11.21 kB  Pullay stress =        0.00 kB
 VOLUME and BASIS-vectors are now :
 -----------------------------------------------------------------------------
  energy-cutoff  :      600.00
  volume of cell :      756.35
      direct lattice vectors                 reciprocal lattice vectors
     3.762255789 -0.001391839  0.000395922     0.265800106 -0.002102164 -0.027569090
     0.088905726 11.723844094 -0.036791073     0.000033099  0.085249441 -0.014837736
     1.801207704  2.982265452 17.138468968    -0.000006069  0.000183053  0.058317054
  length of vectors
     3.762256067 11.724238916 17.489007261     0.267234299  0.086531074  0.058317342

VASP's OUTCAR for polymorph S2, relaxed in r2SCAN+D3(BJ)
  FREE ENERGIE OF THE ION-ELECTRON SYSTEM (eV)
  ---------------------------------------------------
  free  energy   TOTEN  =      -177.86870792 eV
  energy  without entropy=     -177.86870792  energy(sigma->0) =     -177.86870792
 Edisp (eV)   -1.48337
  in kB      -9.69986    -9.83976    -9.89080     0.00000     0.00000    -0.07657
  external pressure =       -9.81 kB  Pullay stress =        0.00 kB
 VOLUME and BASIS-vectors are now :
 -----------------------------------------------------------------------------
  energy-cutoff  :      600.00
  volume of cell :      248.80
      direct lattice vectors                 reciprocal lattice vectors
     0.000000000 -3.782958748  0.000000000     0.000000000 -0.264343353  0.000000000
    -6.145700009  0.000000000 -0.006335232    -0.162690427  0.000000000 -0.024220512
     1.592973568  0.000000000-10.700085346     0.000096325  0.000000000 -0.093442858
  length of vectors
     3.782958748  6.145703274 10.818012350     0.264343353  0.164483459  0.093442908

VASP's OUTCAR for polymorph S2, relaxed in r2SCAN+D4
  FREE ENERGIE OF THE ION-ELECTRON SYSTEM (eV)
  ---------------------------------------------------
  free  energy   TOTEN  =      -177.67176287 eV
  energy  without entropy=     -177.67176287  energy(sigma->0) =     -177.67176287
  Edisp (eV):   -1.27095
  in kB     -10.30511   -10.35257   -10.58647     0.00000     0.00000    -0.13386
  external pressure =      -10.41 kB  Pullay stress =        0.00 kB
 VOLUME and BASIS-vectors are now :
 -----------------------------------------------------------------------------
  energy-cutoff  :      600.00
  volume of cell :      251.43
      direct lattice vectors                 reciprocal lattice vectors
     0.000000000 -3.790986263  0.000000000     0.000000000 -0.263783599  0.000000000
    -6.198647259  0.000000000 -0.002960828    -0.161313907  0.000000000 -0.024315007
     1.612663537  0.000000000-10.698950524     0.000044642  0.000000000 -0.093460382
  length of vectors
     3.790986263  6.198647966 10.819807115     0.263783599  0.163136128  0.093460393

VASP's OUTCAR for polymorph S2, relaxed in r2SCAN+rVV10
  FREE ENERGIE OF THE ION-ELECTRON SYSTEM (eV)
  ---------------------------------------------------
  free  energy   TOTEN  =      -172.56491217 eV
  energy  without entropy=     -172.56491217  energy(sigma->0) =     -172.56491217
  in kB     -10.87740   -10.83049   -10.78461    -0.04550     0.00762     0.05261
  external pressure =      -10.83 kB  Pullay stress =        0.00 kB
 VOLUME and BASIS-vectors are now :
 -----------------------------------------------------------------------------
  energy-cutoff  :      600.00
  volume of cell :      249.40
      direct lattice vectors                 reciprocal lattice vectors
     3.780186739 -0.005903986 -0.001832557     0.264536449 -0.000455056 -0.000074325
     0.010590396  6.157950340 -0.008979923     0.000241646  0.162355412 -0.024596863
     0.005801138  1.622811760 10.711677805     0.000045460  0.000136030  0.093335424
  length of vectors
     3.780191793  6.157965995 10.833909408     0.264536851  0.164208233  0.093335534

VASP's OUTCAR for polymorph S9, relaxed in r2SCAN+D3(BJ)
  FREE ENERGIE OF THE ION-ELECTRON SYSTEM (eV)
  ---------------------------------------------------
  free  energy   TOTEN  =      -355.62445983 eV
  energy  without entropy=     -355.62445983  energy(sigma->0) =     -355.62445983
 Edisp (eV)   -2.91766
  in kB     -11.49807   -11.25365   -11.16094     0.05327    -0.01863     0.02662
  external pressure =      -11.30 kB  Pullay stress =        0.00 kB
 VOLUME and BASIS-vectors are now :
 -----------------------------------------------------------------------------
  energy-cutoff  :      600.00
  volume of cell :      505.90
      direct lattice vectors                 reciprocal lattice vectors
     3.769987173 -0.000963059 -0.000109931     0.265251622 -0.004435156 -0.004705595
     0.196716347 11.751520227  0.012646673     0.000020728  0.085132652 -0.034962764
     0.281110747  4.691627858 11.424055464     0.000002529 -0.000094286  0.087573248
  length of vectors
     3.769987297 11.753173398 12.353114525     0.265330428  0.092032406  0.087573299

VASP's OUTCAR for polymorph S9, relaxed in r2SCAN+D4
  FREE ENERGIE OF THE ION-ELECTRON SYSTEM (eV)
  ---------------------------------------------------
  free  energy   TOTEN  =      -355.23673187 eV
  energy  without entropy=     -355.23673187  energy(sigma->0) =     -355.23673187
  Edisp (eV):   -2.51636
  in kB     -10.97620   -10.58909   -10.43215     0.07348    -0.00431     0.00936
  external pressure =      -10.67 kB  Pullay stress =        0.00 kB
 VOLUME and BASIS-vectors are now :
 -----------------------------------------------------------------------------
  energy-cutoff  :      600.00
  volume of cell :      508.60
      direct lattice vectors                 reciprocal lattice vectors
     3.775698658 -0.001231325  0.000404105     0.264850711 -0.004410820 -0.004719305
     0.196181179 11.752376043  0.025662275     0.000031512  0.085164915 -0.034926396
     0.282765750  4.704579627 11.471954731    -0.000009400 -0.000190355  0.087247398
  length of vectors
     3.775698881 11.754041358 12.402369584     0.264929475  0.092048449  0.087247606

VASP's OUTCAR for polymorph S9, relaxed in r2SCAN+rVV10
  FREE ENERGIE OF THE ION-ELECTRON SYSTEM (eV)
  ---------------------------------------------------
  free  energy   TOTEN  =      -345.00901927 eV
  energy  without entropy=     -345.00901927  energy(sigma->0) =     -345.00901927
  in kB     -11.04101   -10.61519   -10.99515    -0.00703    -0.02842    -0.04230
  external pressure =      -10.88 kB  Pullay stress =        0.00 kB
 VOLUME and BASIS-vectors are now :
 -----------------------------------------------------------------------------
  energy-cutoff  :      600.00
  volume of cell :      504.31
      direct lattice vectors                 reciprocal lattice vectors
     3.760986162  0.003038145  0.006014295     0.265898059 -0.004278794 -0.004310169
     0.189692006 11.745002663  0.042757336    -0.000013598  0.085268666 -0.034570131
     0.259940229  4.635682068 11.434000504    -0.000139812 -0.000316611  0.087589995
  length of vectors
     3.760992198 11.746612226 12.340724642     0.265967411  0.092009997  0.087590679
